# Excerpts of the magnetic runs: VXe2Se3N (part 4 of 4)

These runs are our DFT code's, and start from VASP's structure. Unless another functional is named they are based on r²SCAN, with a Hubbard U where the polymorph has one.

The nominal charges in VXe2Se3N are V +5, Xe +2, Se -2 and N -3.

Peaks in that Monte Carlo, polymorph S243
spins  peak of m's variance (K)  maximum of smoothed C (K)  its height (k_B a spin)
384    19.67                     47.8                       1.23
960    15.01                     112                        1.37
4032   44.36                     59.1                       1.30
peak of m's variance for 8 sets of couplings drawn from the fit's errors, each cooled through half as many temperatures, 384 spins (K): 44.72, 16.94, 17.24, 45.17, 37.25, 90.08, 36.32, 112.77
their standard deviation (K): 34.05
m at the lowest temperature (2 K), from the smallest cell to the largest: 0.729, 0.674, 0.664
the largest cell's strongest wavevector at the 22 temperatures below the peak: 0.111 0.5 0.75 at 15; 0.111 0.5 0.25 at 5; 0.111 0.5 0 at 1; 0.111 0.5 0.5 at 1
its highest m there: 0.702

The lowest order after its own relaxation in r²SCAN+U+D4, polymorph S243. A supercell has its own k-mesh, so this energy doesn't compare with the primitive cell's
state         atoms  volume (Å³ an atom)  space group  E (eV)         gap (eV)  moments (μB)
lowest order  56     35.762               P1           -244508.26186  0.0       V +2.51,+2.48,+2.48,-2.51,-2.51,-2.48,-2.48,+2.51 Se |m| 0.00 to 0.25



Our DFT code, the lowest of the runs with spin–orbit coupling, polymorph S243. Fully relativistic potentials give this energy a zero of its own.
  R²SCAN+U gives a shell that isn't half full too little orbital moment, in an f shell by several times, so its orbital and total
  moments here are unreliable
Magnetization: |M| = 0.0000 μB,  M = (-0.0000, +0.0000, +0.0000) μB
E sigma→0 (E₀):  -244432.932541 eV
--- Hubbard shell moments (per corrected site; Tr N in electrons; μ in μ_B) ---
  shell 0 (V): Tr N=3.5222  μ_S=(-0.2248, +0.1208, +2.8185)  μ_L=(+0.0043, +0.0043, -0.0368)  μ=(-0.2205, +0.1252, +2.7817)
  shell 1 (V): Tr N=3.5406  μ_S=(-0.2223, +0.1046, +2.7881)  μ_L=(+0.0049, -0.0031, -0.0349)  μ=(-0.2174, +0.1016, +2.7532)
  shell 2 (V): Tr N=3.5413  μ_S=(-0.2222, +0.1046, +2.7871)  μ_L=(+0.0049, -0.0028, -0.0349)  μ=(-0.2173, +0.1018, +2.7522)
  shell 3 (V): Tr N=3.5227  μ_S=(+0.2246, -0.1208, -2.8165)  μ_L=(-0.0043, -0.0044, +0.0367)  μ=(+0.2203, -0.1251, -2.7798)
  shell 4 (V): Tr N=3.5222  μ_S=(+0.2248, -0.1208, -2.8185)  μ_L=(-0.0043, -0.0043, +0.0368)  μ=(+0.2205, -0.1252, -2.7817)
  (the other shells' lines are left out)



Starting structure, polymorph S59, as r²SCAN+rVV10 relaxed it
atoms  volume (Å³ an atom)
56     31.604

The state that goes on, after relaxation of the cell and atoms in r²SCAN+D4, polymorph S59
state    atoms  volume (Å³ an atom)  space group  E (eV)         gap (eV)  moments (μB)
start 1  56     33.279               P1           -244533.84761  0.0       V +0.81,+0.94,+0.73,+0.71,+0.94,+0.83,+0.87,+0.87 Se |m| 0.03 to 0.20

The primitive cell to which the supercells and wavevectors below refer, and its spins, polymorph S59
a =   6.7724  -0.0256  -0.0016  (Å; length 6.772)
b =  -3.4045  11.2826   0.1220  (Å; length 11.786)
c =  -1.7134  -5.3428  24.3601  (Å; length 24.998)
element  fractional position   moment (μB)
V        0.7926 0.1454 0.6443  +0.81
V        0.0117 0.0140 0.7715  +0.94
V        0.2602 0.1449 0.6427  +0.73
V        0.2222 0.4430 0.7531  +0.71
V        0.4722 0.5738 0.6244  +0.94
V        0.6900 0.4425 0.7518  +0.83
V        0.0083 0.5754 0.6258  +0.87
V        0.4753 0.0124 0.7701  +0.87


The order that is called the lowest from here on, polymorph S59
udduuuddduuddduu in 200/010/001
By total energy a primitive cell, a run in another supercell lies below it, because the two supercells' parallel starts differ by more than its lead over that run. That can come from their k-meshes, or from a parallel start trapped in a higher state, which would flatter its supercell's orders, so this order may not be the lowest.





Classical Monte Carlo on the fitted couplings, without anisotropy, polymorph S59. Those that aren't determined keep the damped fit's own values. The order parameter m is the root of the spins' share in their strongest wavevector, and the other columns are the largest cell's. χ is from the net moment's mean square with nothing subtracted, so in a cell with a net moment it grows with the cell
T (K)  m, 512 spins  m, 960 spins  m, 3584 spins  C (k_B a spin)  χ (μB/T a spin)  net moment / saturation  wavevector
3.91   0.638         0.638         0.376          1.16            0.0217           0.011                    0 0 0.25
5      0.575         0.500         0.458          1.07            0.0242           0.014                    0 0 0.25
6.42   0.510         0.469         0.352          0.93            0.0234           0.015                    0 0 0.5
8.52   0.465         0.385         0.348          0.85            0.0161           0.014                    0 0 0.25
10.5   0.468         0.441         0.241          0.96            0.0171           0.017                    0 0 0.25
14     0.355         0.288         0.180          0.96            0.0151           0.018                    0 0 0.5
18.6   0.313         0.255         0.151          0.88            0.0104           0.017                    0.143 0.875 0.75
22.9   0.286         0.214         0.131          1.07            0.00925          0.018                    0.071 0 0.25
30.4   0.254         0.200         0.114          0.85            0.00812          0.019                    0.071 0 0.75

Peaks in that Monte Carlo, polymorph S59
spins  peak of m's variance (K)  maximum of smoothed C (K)  its height (k_B a spin)
512    4.95                      5.57                       1.07
960    8.59                      14                         1.07
3584   12.87                     3.91                       1.07
peak of m's variance for 8 sets of couplings drawn from the fit's errors, each cooled through half as many temperatures, 512 spins (K): 5.82, 8.44, 7.95, 24.01, 4.8, 7.43, 5.59, 15.37
their standard deviation (K): 6.57
m at the lowest temperature (2 K), from the smallest cell to the largest: 0.587, 0.605, 0.391
the largest cell's strongest wavevector at the 21 temperatures below the peak: 0 0 0.25 at 15; 0 0 0.5 at 6
its highest m there: 0.478, too low to establish an order with one wavevector

The lowest order after its own relaxation in r²SCAN+D4, polymorph S59. A supercell has its own k-mesh, so this energy doesn't compare with the primitive cell's
state         atoms  volume (Å³ an atom)  space group  E (eV)         gap (eV)  moments (μB)
lowest order  112    33.229               P1           -489067.81319  0.0       V |m| 0.77 to 1.00 Se |m| 0.00 to 0.18



Our DFT code, the lowest of the runs with spin–orbit coupling, polymorph S59. Fully relativistic potentials give this energy a zero of its own.
Magnetization: |M| = 0.7393 μB,  M = (-0.5019, -0.5429, +0.0007) μB
E sigma→0 (E₀):  -488916.208527 eV


The lowest order's own cell after that relaxation, and its moments over 0.3 μB, polymorph S59. Some moments turned over or were lost in that relaxation, so this is no longer the lowest order
a =   2.8914 -11.0776   0.4066  (Å; length 11.456)
b = -13.5718  -0.5718  -0.1042  (Å; length 13.584)
c =   1.7749   6.4848 -24.3578  (Å; length 25.269)
element  fractional position   moment (μB)
V        0.8588 0.1062 0.3626  +1.31
V        0.9887 0.4834 0.2457  -1.82
V        0.8584 0.3520 0.3619  -1.33
V        0.5552 0.4134 0.2429  -1.28
V        0.4248 0.2821 0.3596  +1.84
V        0.5555 0.1592 0.2424  -1.30
V        0.4222 0.0304 0.3581  -1.25
V        0.9910 0.2352 0.2465  -1.21
V        0.8588 0.6062 0.3626  -1.31
V        0.9887 0.9834 0.2457  +1.82
V        0.8584 0.8520 0.3619  +1.33
V        0.5552 0.9134 0.2429  +1.28
V        0.4248 0.7820 0.3596  -1.84
V        0.5555 0.6593 0.2424  +1.30
V        0.4222 0.5304 0.3581  +1.25
V        0.9910 0.7352 0.2465  +1.21

Starting structure, polymorph S7, as r²SCAN+rVV10 relaxed it
atoms  volume (Å³ an atom)
56     31.451

The state that goes on, after relaxation of the cell and atoms in r²SCAN+D4, polymorph S7
state    atoms  volume (Å³ an atom)  space group  E (eV)         gap (eV)  moments (μB)
start 1  56     33.211               P1           -244533.77539  0.065     V +0.04,+0.94,-0.05,+1.00,+1.04,-1.12,+0.81,+0.71 Se |m| 0.00 to 0.19

The primitive cell to which the supercells and wavevectors below refer, and its spins, polymorph S7
a =   6.7111  -0.0728   0.0465  (Å; length 6.712)
b =  -3.4601  11.3417  -0.0400  (Å; length 11.858)
c =  -1.9948  -0.7354  24.5021  (Å; length 24.594)
element  fractional position   moment (μB)
V        0.0758 0.3731 0.7687  +0.94
V        0.2912 0.8092 0.7530  +1.00
V        0.5819 0.9889 0.6258  +1.04
V        0.7855 0.8106 0.7530  -1.12
V        0.1148 0.9908 0.6257  +0.81
V        0.5438 0.3706 0.7691  +0.71


The order that is called the lowest from here on, polymorph S7
uuuduudddudd in 100/011/002







The lowest order after its own relaxation in r²SCAN+D4, polymorph S7. A supercell has its own k-mesh, so this energy doesn't compare with the primitive cell's
state         atoms  volume (Å³ an atom)  space group  E (eV)         gap (eV)  moments (μB)
lowest order  112    33.094               P1           -489067.95952  0.0       V |m| 0.94 to 1.14 Se |m| 0.00 to 0.22



Our DFT code, the lowest of the runs with spin–orbit coupling, polymorph S7. Fully relativistic potentials give this energy a zero of its own.
Magnetization: |M| = 0.0000 μB,  M = (-0.0000, -0.0000, +0.0000) μB
E sigma→0 (E₀):  -488916.475637 eV

The calculations on polymorph S7 stopped here
The hybrid's relaxation didn't end.

Starting structure, polymorph S8, from a relaxation in r²SCAN+rVV10 that was later run again
atoms  volume (Å³ an atom)
56     31.394

The state that goes on, after relaxation of the cell and atoms in r²SCAN+D4, polymorph S8
state    atoms  volume (Å³ an atom)  space group  E (eV)         gap (eV)  moments (μB)
start 1  56     32.898               P1           -244533.86256  0.0       V +0.72,+0.91,+0.82,+0.81,+0.92,+0.74,+0.89,+0.90 Se |m| 0.03 to 0.20

The primitive cell to which the supercells and wavevectors below refer, and its spins, polymorph S8
a =   6.7784  -0.0088   0.0146  (Å; length 6.778)
b =   3.2805  11.2706   0.0457  (Å; length 11.738)
c =   3.0815   0.3789  24.1135  (Å; length 24.313)
element  fractional position   moment (μB)
V        0.8421 0.1579 0.3613  +0.72
V        0.0559 0.3539 0.2330  +0.91
V        0.3744 0.1583 0.3599  +0.82
V        0.2612 0.9151 0.2505  +0.81
V        0.5782 0.7198 0.3775  +0.92
V        0.7937 0.9154 0.2489  +0.74
V        0.0418 0.7198 0.3793  +0.89
V        0.5921 0.3541 0.2313  +0.90


The order that is called the lowest from here on, polymorph S8
uduudduududduudd in 200/010/001
By total energy a primitive cell, a run in another supercell lies below it, because the two supercells' parallel starts differ by more than its lead over that run. That can come from their k-meshes, or from a parallel start trapped in a higher state, which would flatter its supercell's orders, so this order may not be the lowest.





No Monte Carlo for polymorph S8, as the fit doesn't determine the couplings: it misses an order that is left out by over two fifths of the rms energy
range of the orders' energies, a spin, over k_B (K): 599

The lowest order after its own relaxation in r²SCAN+D4, polymorph S8. A supercell has its own k-mesh, so this energy doesn't compare with the primitive cell's
state         atoms  volume (Å³ an atom)  space group  E (eV)         gap (eV)  moments (μB)
lowest order  112    32.839               P1           -489067.84244  0.0       V |m| 0.78 to 0.97 Se |m| 0.00 to 0.18


Our DFT code, the lowest of the runs with spin–orbit coupling, polymorph S8. Fully relativistic potentials give this energy a zero of its own.
Magnetization: |M| = 0.0000 μB,  M = (-0.0000, -0.0000, -0.0000) μB
E sigma→0 (E₀):  -488916.174692 eV


The lowest order's own cell after that relaxation, and its moments over 0.3 μB, polymorph S8
a =  -2.8844 -11.0933   0.3240  (Å; length 11.467)
b = -13.5727   0.4995  -0.2263  (Å; length 13.584)
c =  -3.4226   0.6265 -24.0934  (Å; length 24.343)
element  fractional position   moment (μB)
V        0.8364 0.0621 0.6354  +1.34
V        0.6427 0.4398 0.7514  -1.25
V        0.8367 0.3161 0.6349  +1.31
V        0.0764 0.3624 0.7558  +1.31
V        0.2705 0.2390 0.6391  -1.25
V        0.0764 0.1165 0.7553  -1.35
V        0.2687 0.4904 0.6384  +1.83
V        0.6444 0.1878 0.7527  +1.83
V        0.8364 0.5621 0.6354  -1.34
V        0.6427 0.9398 0.7514  +1.25
V        0.8367 0.8162 0.6349  -1.31
V        0.0764 0.8624 0.7558  -1.31
V        0.2705 0.7390 0.6391  +1.25
V        0.0764 0.6165 0.7553  +1.35
V        0.2687 0.9904 0.6384  -1.83
V        0.6444 0.6878 0.7527  -1.83
